# Phonons of KTlO in DFT: K7Na7Tl7Ag7Hg8O18

Calculated with VASP (r²SCAN+rVV10) and phonopy.

## The displacements

| Run | Atom | Displacement (Å) | Energy above the undisplaced cell (meV) | Restoring force over displacement (eV/Å²) | Electronic steps |
| --- | --- | --- | --- | --- | --- |
| 1 | O 1 | 0.0059 0.0000 −0.0191 | 1.23 | 5.616 | 11 |
| 2 | O 1 | −0.0029 0.0173 0.0095 | 0.87 | 5.008 | 12 |
| 3 | O 1 | 0.0193 −0.0054 0.0001 | 0.93 | 4.991 | 11 |
| 4 | K 25 | 0.0059 0.0000 −0.0191 | 0.63 | 2.733 | 11 |
| 5 | K 25 | −0.0029 0.0173 0.0095 | 0.52 | 2.772 | 11 |
| 6 | K 25 | 0.0193 −0.0054 0.0001 | 0.68 | 2.925 | 11 |
| 7 | Tl 49 | 0.0059 0.0000 −0.0191 | 0.96 | 5.201 | 11 |
| 8 | Tl 49 | −0.0029 0.0173 0.0095 | 1.10 | 5.132 | 11 |
| 9 | Tl 49 | 0.0193 −0.0054 0.0001 | 1.50 | 7.265 | 11 |
| 10 | O 1 | −0.0059 0.0000 0.0191 | 1.05 | 5.731 | 12 |
| 11 | O 1 | 0.0029 −0.0173 −0.0095 | 1.13 | 4.959 | 11 |
| 12 | O 1 | −0.0193 0.0054 −0.0001 | 1.08 | 5.061 | 11 |
| 13 | K 25 | −0.0059 0.0000 0.0191 | 0.46 | 2.660 | 11 |
| 14 | K 25 | 0.0029 −0.0173 −0.0095 | 0.59 | 2.730 | 11 |
| 15 | K 25 | −0.0193 0.0054 −0.0001 | 0.52 | 3.009 | 11 |
| 16 | Tl 49 | −0.0059 0.0000 0.0191 | 1.10 | 4.997 | 11 |
| 17 | Tl 49 | 0.0029 −0.0173 −0.0095 | 0.95 | 5.034 | 11 |
| 18 | Tl 49 | −0.0193 0.0054 −0.0001 | 1.47 | 7.526 | 11 |

## The run that the report quotes

```
DAV:   5    -0.167819561055E+04    0.17728E-02   -0.20556E-02  1448   0.502E-01    0.351E-01
DAV:   6    -0.167819617732E+04   -0.56678E-03   -0.45429E-03  1416   0.190E-01    0.203E-01
DAV:   7    -0.167819553981E+04    0.63751E-03   -0.13571E-03  1352   0.143E-01    0.568E-02
DAV:   8    -0.167819553972E+04    0.84750E-07   -0.52713E-04  1320   0.566E-02    0.232E-02
DAV:   9    -0.167819553884E+04    0.88083E-06   -0.61376E-05   968   0.256E-02    0.946E-03
DAV:  10    -0.167819554208E+04   -0.32325E-05   -0.12670E-05   856   0.127E-02    0.509E-03
DAV:  11    -0.167819554366E+04   -0.15895E-05   -0.19575E-06   552   0.716E-03
   1 F= -.16781955E+04 E0= -.16781955E+04  d E =-.105289E-83
```

```
  FREE ENERGIE OF THE ION-ELECTRON SYSTEM (eV)
  ---------------------------------------------------
  free  energy   TOTEN  =     -1678.19554366 eV

  energy  without entropy=    -1678.19554366  energy(sigma->0) =    -1678.19554366
 POSITION                                       TOTAL-FORCE (eV/Angst)
 -----------------------------------------------------------------------------------
      6.31817      0.00000    -10.16149        -0.020983      0.009170     -0.023306
      2.69074      3.59114      1.68532         0.002562      0.000549      0.007787
      2.69074      7.18228      1.68532         0.003780      0.003982      0.006562
      4.50446      0.00000     -4.23809         0.004075      0.005216      0.004392
      4.50446      3.59114     -4.23809         0.004328      0.004842      0.005363
      4.50446      7.18228     -4.23809         0.001993      0.007107      0.005876
     12.72294     -1.79557    -10.13742         0.006712      0.003260      0.007486
      9.09550      1.79557      1.70939         0.006111      0.006614      0.007286
      9.09550      5.38671      1.70939         0.005433      0.004620      0.007106
     10.90922     -1.79557     -4.21401         0.006237      0.003729      0.007629
     10.90922      1.79557     -4.21401         0.005828      0.005988      0.007286
     10.90922      5.38671     -4.21401         0.005678      0.004724      0.007019
      5.52774      1.79557     -7.58465        -0.055064      0.019235     -0.003285
      5.52774      5.38671     -7.58465        -0.007510     -0.005423     -0.006972
      1.90030      8.97785      4.26216        -0.005470     -0.005019     -0.006994
      3.71402      1.79557     -1.66125        -0.005876     -0.005035     -0.006820
      3.71402      5.38671     -1.66125        -0.008048     -0.006568     -0.007033
      3.71402      8.97785     -1.66125        -0.042204     -0.017501     -0.006792
     11.93250     -0.00000     -7.56058        -0.002411     -0.005221     -0.006224
     11.93250      3.59114     -7.56058        -0.004023     -0.004231     -0.006866
      8.30507      7.18228      4.28623        -0.004195     -0.005089     -0.006256
     10.11878     -0.00000     -1.63717        -0.002077     -0.004993     -0.003811
     10.11878      3.59114     -1.63717        -0.004194     -0.004277     -0.006660
     10.11878      7.18228     -1.63717        -0.003682     -0.005166     -0.006660
      4.47978      1.79557      0.92487        -0.001480     -0.002218      0.006049
      4.47978      5.38671      0.92487        -0.003195      0.000285      0.003053
      4.47978      8.97785      0.92487         0.000186      0.001205      0.002718
      6.29350      1.79557     -4.99853        -0.000367     -0.000047      0.006872
      6.29350      5.38671     -4.99853        -0.003450      0.000642      0.003470
      6.29350      8.97785     -4.99853        -0.003110      0.003242      0.009328
     10.88454      0.00000      0.94894        -0.004772      0.000376      0.002873
     10.88454      3.59114      0.94894        -0.003995     -0.000233      0.003028
     10.88454      7.18228      0.94894        -0.004103      0.000583      0.003294
     12.69826      0.00000     -4.97446        -0.004406      0.000022      0.003034
     12.69826      3.59114     -4.97446        -0.004405     -0.000026      0.002959
     12.69826      7.18228     -4.97446        -0.004961      0.000026      0.002708
      3.73870      0.00000     -6.82420        -0.009400     -0.001588      0.003118
      3.73870      3.59114     -6.82420         0.002003      0.001618     -0.002269
      3.73870      7.18228     -6.82420         0.003826     -0.000329     -0.003276
      1.92498      0.00000     -0.90080         0.003861     -0.000373     -0.003850
      1.92498      3.59114     -0.90080         0.003731      0.000171     -0.003772
      1.92498      7.18228     -0.90080         0.003007     -0.000911     -0.002918
     10.14346     -1.79557     -6.80013        -0.004564      0.004753     -0.006011
     10.14346      1.79557     -6.80013        -0.002500     -0.003985     -0.005375
     10.14346      5.38671     -6.80013         0.004000     -0.000008     -0.002859
      8.32974     -1.79557     -0.87673         0.003960      0.000186     -0.003071
      8.32974      1.79557     -0.87673         0.003864     -0.000672     -0.003067
      8.32974      5.38671     -0.87673         0.003668     -0.000081     -0.003325
      7.08736      0.00540     -7.96235         0.147034     -0.030239      0.034799
      7.10661      3.59114     -7.96228         0.009505      0.009285     -0.005065
      3.47918      7.18228      3.88453        -0.000672     -0.001142     -0.004995
      5.29290     -0.00000     -2.03888         0.000064     -0.001631     -0.004548
      5.29290      3.59114     -2.03888        -0.000585     -0.001168     -0.004734
      5.29290      7.18228     -2.03888         0.006282     -0.000434     -0.004259
     13.51138     -1.79557     -7.93821        -0.001914     -0.001382     -0.005871
     13.51138      1.79557     -7.93821        -0.001465     -0.001838     -0.005582
      9.88394      5.38671      3.90860        -0.001598     -0.001547     -0.005248
     11.69766     -1.79557     -2.01481        -0.001985     -0.000987     -0.005312
     11.69766      1.79557     -2.01481        -0.001708     -0.002116     -0.005500
     11.69766      5.38671     -2.01481        -0.001550     -0.001561     -0.005571
      4.73930      1.79557     -9.78386        -0.013830      0.014882     -0.013246
      1.11186      5.38671      2.06295         0.000587      0.003059      0.005301
      1.11186      8.97785      2.06295         0.001015      0.001380      0.005257
      2.92558      1.79557     -3.86045         0.000894      0.001686      0.005349
      2.92558      5.38671     -3.86045         0.001260      0.001387      0.005637
      2.92558      8.97785     -3.86045        -0.006685     -0.010044     -0.003692
     11.14406      0.00000     -9.75979        -0.001046      0.001679      0.003542
      7.51663      3.59114      2.08702         0.001150      0.001130      0.005319
      7.51663      7.18228      2.08702         0.000585      0.001954      0.004960
      9.33034      0.00000     -3.83638        -0.001689      0.001511      0.005082
      9.33034      3.59114     -3.83638         0.001146      0.001085      0.004889
      9.33034      7.18228     -3.83638         0.000806      0.001904      0.004663
 -----------------------------------------------------------------------------------
    total drift:                               -0.000358      0.000174      0.000123
```

## Frequencies at the wave vectors that the supercell holds, in THz

(0.000, 0.000, 0.500): 0.74 0.81 1.37 1.52 1.85 2.78 2.96 3.00 3.33 3.99 4.68 4.87 7.00 7.48 8.30 8.31 10.67 13.51

(−0.167, 0.500, 0.000): 1.09 1.38 1.52 1.60 2.22 2.87 3.24 3.56 3.62 4.09 4.53 4.83 7.75 7.96 8.47 9.62 10.00 11.42

(0.167, 0.500, 0.500): 1.17 1.35 1.64 1.69 2.15 3.01 3.10 3.35 3.80 4.12 4.63 4.75 7.65 7.82 8.41 9.80 10.22 11.11

(0.333, 0.000, 0.000): 1.41 1.64 1.80 2.07 2.71 3.10 3.39 3.58 4.02 4.19 4.54 4.74 7.57 8.03 8.72 9.56 9.97 10.84

(−0.333, 0.000, 0.500): 1.42 1.63 1.75 2.04 2.78 3.13 3.43 3.50 3.98 4.26 4.63 4.71 7.40 8.06 8.66 9.40 9.92 10.86

(0.500, 0.500, 0.500): 1.73 1.75 1.93 2.02 2.72 2.78 3.47 3.51 3.99 4.25 4.78 4.89 7.85 7.96 8.07 8.12 10.72 10.74

(0.500, 0.500, 0.000): 1.73 1.75 1.93 2.03 2.72 2.76 3.48 3.50 3.99 4.26 4.79 4.89 7.84 7.98 8.11 8.14 10.70 10.79

Further known sources of error: the phonons' missing dipole–dipole term.
